# The study of a defect in HSE06 for S6: K2Tl2Ag2Sn9Au3Cl27

Its self-consistent runs, the preliminary ones and those for corrections included. Energies and band edges depend on the program, functional, cutoff and k-points. A gap that is reported also takes in k-points off these meshes. Identical rows are listed once. VASP's pressures are less well converged than its energies
| Program | Functional | Cutoff (eV) | Cell | Å³/atom | k-points | Energy (eV) | Band edges on its mesh (eV) | Pressure (GPa) | Largest force (eV/Å) |
| --- | --- | --- | --- | --- | --- | --- | --- | --- | --- |
| Our DFT code | r2scan+rvv10 | 500 | K2Tl2Ag2Au3Sn9Cl27 | 28.927 | 7 | −164297.02810 | 3.6815 6.0158 | −0.018 | 0.0423 |
| Our DFT code | r2scan+rvv10 | 500 | K2Tl2Ag2Au3Sn9Cl27 | 28.993 | 7 | −164297.03400 | 3.6487 5.9998 | −0.000 | 0.0006 |
| Our DFT code | r2scan+rvv10 | 500 | K2Tl2Ag2Au3Sn9Cl27 | 28.993 | 19 | −164297.03403 | 3.6331 5.9818 | −0.000 | 0.0007 |
| Our DFT code | r2scan (the frozen core as stored) | 500 | K2Tl2Ag2Au3Sn9Cl27 | 28.993 | 7 | −164353.17119 | 3.6580 6.0182 | 0.762 | 0.0481 |
| Our DFT code | r2scan (the frozen core as stored) | 500 | K2Tl2Ag2Au3Sn9Cl27 | 28.993 | 19 | −164353.17122 | 3.6426 6.0008 | 0.762 | 0.0480 |
| Our DFT code | r2scan (the frozen core as stored) | 500 | K2Tl2Ag2Au3Sn9Cl27 | 28.993 | 19 | −164353.17122 | 3.6426 6.0008 |  |  |
| Our DFT code | hse06 (the frozen core as stored) | 500 | K2Tl2Ag2Au3Sn9Cl27 | 28.993 | 3 | −164079.54930 | 3.3445 6.3383 |  |  |
| Our DFT code | r2scan (the frozen core as stored) | 500 | K2Tl2Ag2Au3Sn9Cl27 | 28.993 | 10 | −164353.17111 | 3.6595 6.0068 | 0.762 | 0.0480 |
| VASP | r2scan | 330 | K2Tl2Ag2Au3Sn9Cl27 | 28.993 | 10 | −747.83979 |  | 0.581 | 0.0668 |
| VASP | r2scan+rvv10 | 330 | K2Tl2Ag2Au3Sn9Cl27 | 28.993 | 10 | −735.46319 |  | −0.121 | 0.0380 |
| Our DFT code | r2scan | 500 | K2Tl2Ag2Au3Sn9Cl27 | 28.993 | 7 | −164353.23404 | 3.6626 6.0240 | 0.772 | 0.0457 |
| Our DFT code | r2scan | 500 | K2Tl2Ag2Au3Sn9Cl27 | 28.993 | 19 | −164353.23407 | 3.6472 6.0066 | 0.772 | 0.0457 |
| Our DFT code | r2scan | 500 | K2Tl2Ag2Au3Sn9Cl27 | 28.993 | 7 | −164353.23404 | 3.6626 6.0240 |  |  |
| Our DFT code | r2scan | 500 | K2Tl2Ag2Au3Sn9Cl27 | 28.993 | 10 | −164353.23397 | 3.6640 6.0126 |  |  |

Its other runs
| Program | Run | Functional | Cutoff or basis | Atoms | k-mesh | Charge | Energy (eV) | Levels round the gap (eV) |
| --- | --- | --- | --- | --- | --- | --- | --- | --- |
| VASP | supercell | pbesol | 300 eV | 90 | one point |  | −318.22045 | 0.850 0.917 2.953 2.958 |
| VASP | supercell | pbesol | 300 eV | 90 | one point |  | −317.50916 | 0.854 0.927 2.932 2.954 |
| VASP | supercell | pbesol | 300 eV | 90 | one point |  | −317.76615 | 0.811 0.902 2.953 2.978 |
| VASP | supercell | pbesol | 300 eV | 90 | one point |  | −317.46015 | 0.829 0.898 2.950 2.990 |
| VASP | supercell | pbesol | 300 eV | 90 | one point | +2 | −319.84657 | 0.820 0.854 1.157 2.841 |
| VASP | supercell | pbesol | 300 eV | 90 | one point | +2 | −319.85536 | 0.827 0.858 1.159 2.832 |
| VASP | supercell | pbesol | 300 eV | 90 | one point | +2 | −319.84623 | 0.811 0.921 1.160 2.896 |
| VASP | supercell | pbesol | 300 eV | 90 | one point | -2 | −312.65895 | 1.016 2.090 2.886 2.939 |
| VASP | supercell | pbesol | 300 eV | 90 | one point | -2 | −312.66803 | 1.015 2.126 2.912 3.020 |
| VASP | supercell | pbesol | 300 eV | 90 | one point | -2 | −312.89542 | 0.983 1.891 2.910 2.980 |
| VASP | supercell | pbesol | 300 eV | 90 | one point | -2 | −312.66116 | 0.965 2.113 2.909 3.043 |
| VASP | supercell | pbesol | 300 eV | 90 | one point | -2 | −312.88732 | 0.986 1.910 2.899 2.964 |
| VASP | supercell | pbesol | 300 eV | 90 | one point |  | −317.80296 | 0.839 0.921 2.960 2.982 |
| VASP | supercell | pbesol | 300 eV | 90 | one point | -1 | −315.03736 | 0.916 2.519 2.933 3.048; 0.870 0.931 2.643 2.935 |
| VASP | supercell | pbesol | 300 eV | 90 | one point | -1 | −315.03857 | 0.942 2.485 2.948 3.061; 0.884 0.960 2.610 2.951 |
| VASP | supercell | pbesol | 300 eV | 90 | one point | -1 | −315.03914 | 0.922 2.532 2.932 3.042; 0.878 0.940 2.655 2.934 |
| VASP | supercell | pbesol | 300 eV | 90 | one point | +1 | −318.74455 | 0.831 0.911 2.947 2.972; 0.805 0.856 0.951 2.961 |
| VASP | supercell | pbesol | 300 eV | 90 | one point | +1 | −318.74531 | 0.834 0.914 2.947 2.970; 0.809 0.859 0.953 2.961 |
| VASP | supercell | r2scan+rvv10 | 330 eV | 90 | one point |  | −1470.97407 | 1.265 1.294 3.725 3.751 |
| VASP | supercell | r2scan+rvv10 | 330 eV | 90 | one point |  | −1441.73237 | 1.243 1.291 3.736 3.751 |
| VASP | supercell | r2scan+rvv10 | 330 eV | 90 | one point | -2 | −1435.30269 | 1.488 2.681 3.661 3.768 |
| VASP | supercell | r2scan+rvv10 | 330 eV | 90 | one point | -1 | −1438.29931 | 1.336 3.054 3.710 3.838; 1.297 1.384 3.385 3.716 |
